# Thermal conductivity of the lattice: Cs15Na3Nb2V2AsPO24, polymorph S236

The DFT runs are in VASP (r²SCAN+rVV10).

The nominal charges in Cs15Na3Nb2V2AsPO24 are Cs +1, Na +1, Nb +5, V +5, As +5, P +5 and O -2.

Thermal conductivity of the lattice of polymorph S236, from three-phonon and isotope scattering in the learned potential (phono3py, relaxation times, with the terms between branches)
| T (K) | Mean over directions (W/(m K)) | Share from coherence between branches |
| --- | --- | --- |
| 100 | 0.485 | 39% |
| 200 | 0.407 | 61% |
| 300 | 0.392 | 70% |
| 600 | 0.384 | 82% |
| 900 | 0.381 | 87% |

At 300 K, in W/(m K)
| Mean | Error bar | Along a | Along b | Along c | Mean with 30 nm grains |
| --- | --- | --- | --- | --- | --- |
| 0.39 | ±0.07 | 0.415 | 0.392 | 0.375 | 0.372 |

Sources of the error bar of S236, added in quadrature
| Source | Arithmetic | Change (W/(m K)) |
| --- | --- | --- |
| Mesh, carried on to an endless one | (0.392 − 0.355)/(∛(108/32) − 1) | 0.074 |
| Range of the constants | 0.354 − 0.355 | −0.001 |
| The potential against DFT, in the particle part | 0.116 × (1.01²/1.01^3.5 − 1) | −0.002 |
| The potential against DFT, in the coherence | 0.276 × (1/√1.01 − 1) | −0.001 |

Diffusivity κ/C and effusivity √(κC) of S236, from the mean conductivity and the harmonic heat capacity
| T (K) | κ (W/(m K)) | C (MJ/(m³ K)) | Diffusivity (mm²/s) | Effusivity (W √s/(m² K)) |
| --- | --- | --- | --- | --- |
| 100 | 0.485 | 1.08 | 0.447 | 720 |
| 300 | 0.392 | 1.62 | 0.242 | 800 |
| 600 | 0.384 | 1.84 | 0.209 | 840 |

The modes of S236 at 300 K, with medians weighted by the heat carried as particles
| Median frequency (THz) | Speed (km/s) | Lifetime (ps) | Mean free path (nm) |
| --- | --- | --- | --- |
| 0.7 | 1.24 | 3.4 | 3.7 |

Anharmonicity of S236
| T (K) | Width ÷ frequency, capped at 100%, mean by heat capacity | Heat capacity in overdamped modes | Anharmonic share of the rms force |
| --- | --- | --- | --- |
| 100 | 2.8% | 0.0% | 19% |
| 300 | 6.9% | 0.0% | 42% |
| 600 | 12.5% | 0.0% | 54% |

The potential's forces over r²SCAN+rVV10's, in a shaken cell of S236
| Part | Ratio | Rms miss |
| --- | --- | --- |
| Harmonic | 1.01 | 2% |
| Anharmonic | 1.01 | 3% |

Limits and warnings
The bar is the mean's alone, and covers the mesh and the range of the third-order constants, and the potential's difference from DFT. It doesn't cover the harmonic supercell's size, four-phonon scattering, the shift of frequencies with temperature or defects, which may matter more.
With the force constants interpolated between the supercell's own wave vectors, S236 has imaginary modes down to 0.05i THz, which are left out of any sum that meets them. They may be artefacts of that interpolation.
In S236 42% of the rms force at 300 K isn't harmonic, so its values at that temperature and above are rough.
No separate long-range electric term is added to the phonons, so the splitting of longitudinal from transverse optical modes is missing at Γ and rough near it.
The values are for a perfect crystal, and assume that the phase survives at each temperature.

Wall time and hardware
The test of anharmonicity, the third-order constants and phono3py's three runs, in the learned potential, for S236 (48 atoms in the cell): 1,766 s on one H100 and 20 CPU cores, both shared with up to five other calculations.
Three self-consistent points with forces in r²SCAN+rVV10 (VASP, without symmetry), for S236 (48 atoms in the cell): 53 min on 60 CPU cores.






Further known sources of error: the Lorentzian lines, which overstate the terms between branches.